# A pull to the peak of the stress for S2: MnSnOF6

Its self-consistent runs, the preliminary ones and those for corrections included. Energies and band edges depend on the cutoff and k-points, and different programs and functionals share no zero. A gap that is reported also takes in k-points off these meshes
| Program | Functional | Cutoff (eV) | Cell | Å³/atom | k-points | Energy (eV) | Band edges on its mesh (eV) | Pressure (GPa) | Largest force (eV/Å) |
| --- | --- | --- | --- | --- | --- | --- | --- | --- | --- |
| Our DFT code | r2scan+rvv10 (spin) | 500 | Mn4Sn4O4F24 | 14.031 | 11 | −61467.21697 | 3.7805 5.7939 | −0.227 | 0.1402 |
| Our DFT code | r2scan+rvv10 (spin) | 500 | Mn4Sn4O4F24 | 14.026 | 11 | −61467.25912 | 3.8491 5.7142 | −0.000 | 0.0009 |
| Our DFT code | r2scan+rvv10 (spin) | 500 | Mn4Sn4O4F24 | 14.026 | 30 | −61467.25907 | 3.8491 5.7142 | −0.000 | 0.0009 |
| Our DFT code | r2scan+rvv10 (spin) | 500 | Mn4Sn4O4F24 | 14.088 | 13 | −61467.25330 | 3.7824 5.7113 | −0.117 | 0.0006 |
| Our DFT code | r2scan+rvv10 (spin) | 500 | Mn4Sn4O4F24 | 14.244 | 13 | −61467.23815 | 3.6258 5.5762 | −0.640 | 0.0018 |
| Our DFT code | r2scan+rvv10 (spin) | 500 | Mn4Sn4O4F24 | 14.212 | 13 | −61467.24488 | 3.6604 5.5961 | −0.475 | 0.0006 |
| Our DFT code | r2scan+rvv10 (spin) | 500 | Mn4Sn4O4F24 | 14.087 | 13 | −61467.23863 | 3.7885 5.7051 | −0.112 | 0.0008 |
| Our DFT code | r2scan+rvv10 (spin) | 500 | Mn4Sn4O4F24 | 14.091 | 13 | −61467.25345 | 3.7787 5.7066 | −0.122 | 0.0006 |
| Our DFT code | r2scan+rvv10 (spin) | 500 | Mn4Sn4O4F24 | 14.279 | 13 | −61467.16419 | 3.5623 5.6126 | −0.459 | 0.0018 |
| Our DFT code | r2scan+rvv10 (spin) | 500 | Mn4Sn4O4F24 | 14.298 | 13 | −61467.16444 | 3.5436 5.6018 | −0.528 | 0.0015 |
| Our DFT code | r2scan+rvv10 (spin) | 500 | Mn4Sn4O4F24 | 14.556 | 13 | −61466.86400 | 3.2258 5.4344 | −1.021 | 0.0013 |
| Our DFT code | r2scan+rvv10 (spin) | 500 | Mn4Sn4O4F24 | 14.587 | 13 | −61466.86459 | 3.1987 5.4182 | −1.115 | 0.0015 |
| Our DFT code | r2scan+rvv10 (spin) | 500 | Mn4Sn4O4F24 | 14.859 | 13 | −61466.34453 | 2.9009 5.2237 | −1.654 | 0.0018 |
| Our DFT code | r2scan+rvv10 (spin) | 500 | Mn4Sn4O4F24 | 14.902 | 13 | −61466.34552 | 2.8578 5.2000 | −1.766 | 0.0033 |
| Our DFT code | r2scan+rvv10 (spin) | 500 | Mn4Sn4O4F24 | 15.202 | 13 | −61465.60235 | 2.5090 4.9830 | −2.368 | 0.0101 |
| Our DFT code | r2scan+rvv10 (spin) | 500 | Mn4Sn4O4F24 | 15.223 | 13 | −61465.60412 | 2.4853 4.9742 | −2.410 | 0.0036 |
| Our DFT code | r2scan+rvv10 (spin) | 500 | Mn4Sn4O4F24 | 15.222 | 13 | −61465.60479 | 2.4799 4.9804 | −2.416 | 0.0038 |
| Our DFT code | r2scan+rvv10 (spin) | 500 | Mn4Sn4O4F24 | 15.528 | 13 | −61465.13250 | 2.9482 4.6617 | 0.538 | 0.0051 |
| Our DFT code | r2scan+rvv10 (spin) | 500 | Mn4Sn4O4F24 | 15.807 | 13 | −61465.37848 | 2.6636 4.4185 | −0.719 | 0.0073 |
| Our DFT code | r2scan+rvv10 (spin) | 500 | Mn4Sn4O4F24 | 15.899 | 13 | −61465.40302 | 2.5838 4.3420 | −1.037 | 0.0114 |
| Our DFT code | r2scan+rvv10 (spin) | 500 | Mn4Sn4O4F24 | 15.928 | 13 | −61465.40984 | 2.5748 4.3172 | −1.098 | 0.0080 |
| Our DFT code | r2scan+rvv10 (spin) | 500 | Mn4Sn4O4F24 | 15.892 | 13 | −61465.41092 | 2.6123 4.3383 | −0.982 | 0.0094 |
| Our DFT code | r2scan+rvv10 (spin) | 500 | Mn4Sn4O4F24 | 15.882 | 13 | −61465.41093 | 2.6241 4.3457 | −0.942 | 0.0057 |
| Our DFT code | r2scan+rvv10 (spin) | 500 | Mn4Sn4O4F24 | 15.064 | 13 | −61466.00205 | 2.6730 5.0889 | −2.095 | 0.0044 |
| Our DFT code | r2scan+rvv10 (spin) | 500 | Mn4Sn4O4F24 | 15.377 | 13 | −61465.16002 | 2.3162 4.9145 | −2.617 | 0.0075 |
| Our DFT code | r2scan+rvv10 (spin) | 500 | Mn4Sn4O4F24 | 15.333 | 13 | −61465.18018 | 2.4501 5.0292 | −2.351 | 0.0029 |
| Our DFT code | r2scan+rvv10 (spin) | 500 | Mn4Sn4O4F24 | 15.316 | 13 | −61465.39220 | 2.6606 4.8333 | −1.429 | 0.0094 |
| Our DFT code | r2scan+rvv10 (spin) | 500 | Mn4Sn4O4F24 | 15.281 | 13 | −61465.51117 | 2.8056 4.7991 | −0.975 | 0.0049 |
| Our DFT code | r2scan+rvv10 (spin) | 500 | Mn4Sn4O4F24 | 15.425 | 13 | −61465.57852 | 2.7738 4.5821 | −1.235 | 0.0046 |
| Our DFT code | r2scan+rvv10 (spin) | 500 | Mn4Sn4O4F24 | 15.463 | 13 | −61465.58084 | 2.7423 4.5532 | −1.311 | 0.0065 |
| Our DFT code | r2scan+rvv10 (spin) | 500 | Mn4Sn4O4F24 | 15.490 | 13 | −61465.58070 | 2.7179 4.5370 | −1.359 | 0.0067 |
| Our DFT code | r2scan+rvv10 (spin) | 500 | Mn4Sn4O4F24 | 15.143 | 13 | −61465.80987 | 2.5777 5.0339 | −2.265 | 0.0030 |
| Our DFT code | r2scan+rvv10 (spin) | 500 | Mn4Sn4O4F24 | 15.300 | 13 | −61465.38756 | 2.3790 4.9342 | −2.565 | 0.0018 |
| Our DFT code | r2scan+rvv10 (spin) | 500 | Mn4Sn4O4F24 | 15.269 | 13 | −61465.39079 | 2.4181 4.9790 | −2.473 | 0.0038 |
